# Excerpts of the DFT runs: LaYb2Ge3F19

Calculated with VASP (r²SCAN+rVV10).

The nominal charges in LaYb2Ge3F19 are La +3, Yb +2, Ge +4 and F -1.

VASP, the last line of OSZICAR for every state that had DFT:
polymorph F1, state F1-1, 50 atoms: 1 F= -.55392595E+03 E0= -.55392542E+03  d E =-.105977E-02  mag=     3.9990
    E0 / atoms = -553.92542 / 50 = -11.07851 eV
polymorph F2, state F2-1, 50 atoms: 1 F= -.55391763E+03 E0= -.55391728E+03  d E =-.689687E-03  mag=     3.9990
    E0 / atoms = -553.91728 / 50 = -11.07835 eV
polymorph F1, state F1-2, 50 atoms: 1 F= -.55385620E+03 E0= -.55385475E+03  d E =-.289923E-02  mag=     2.0017
    E0 / atoms = -553.85475 / 50 = -11.07709 eV
polymorph F1, state F1-SQS, 50 atoms: 1 F= -.55380735E+03 E0= -.55380483E+03  d E =-.503624E-02  mag=    -0.0115
    E0 / atoms = -553.80483 / 50 = -11.07610 eV
polymorph S16, state S16, 50 atoms: 1 F= -.55378648E+03 E0= -.55378648E+03  d E =-.583171E-05  mag=     4.0000
    E0 / atoms = -553.78648 / 50 = -11.07573 eV
polymorph S31, state S31, 25 atoms: 1 F= -.27689249E+03 E0= -.27689249E+03  d E =-.170117E-33  mag=     2.0000
    E0 / atoms = -276.89249 / 25 = -11.07570 eV
polymorph F3, state F3-1, 50 atoms: 1 F= -.55377343E+03 E0= -.55377343E+03  d E =-.302087E-05  mag=     2.0000
    E0 / atoms = -553.77343 / 50 = -11.07547 eV
polymorph F1, state F1-4, 50 atoms: 1 F= -.55376102E+03 E0= -.55376096E+03  d E =-.119901E-03  mag=     2.0004
    E0 / atoms = -553.76096 / 50 = -11.07522 eV
polymorph S25, state S25, 25 atoms: 1 F= -.27686056E+03 E0= -.27686056E+03  d E =-.677871E-05  mag=    -0.0000
    E0 / atoms = -276.86056 / 25 = -11.07442 eV
polymorph F1, state F1-8, 50 atoms: 1 F= -.55369105E+03 E0= -.55369081E+03  d E =-.484836E-03  mag=     3.9998
    E0 / atoms = -553.69081 / 50 = -11.07382 eV
polymorph S28, state S28, 50 atoms: 1 F= -.55366303E+03 E0= -.55366301E+03  d E =-.242684E-04  mag=     2.0001
    E0 / atoms = -553.66301 / 50 = -11.07326 eV
polymorph S30, state S30, 50 atoms: 1 F= -.55359664E+03 E0= -.55359192E+03  d E =-.943964E-02  mag=     3.9820
    E0 / atoms = -553.59192 / 50 = -11.07184 eV
polymorph F2, state F2-6, 50 atoms: 1 F= -.55358712E+03 E0= -.55358706E+03  d E =-.136372E-03  mag=     1.9999
    E0 / atoms = -553.58706 / 50 = -11.07174 eV
polymorph S42, state S42, 50 atoms: 1 F= -.55343729E+03 E0= -.55343702E+03  d E =-.523370E-03  mag=     2.0006
    E0 / atoms = -553.43702 / 50 = -11.06874 eV
polymorph S69, state S69, 25 atoms: 1 F= -.27671798E+03 E0= -.27671798E+03  d E =-.907953E-11  mag=     2.0000
    E0 / atoms = -276.71798 / 25 = -11.06872 eV
polymorph S40, state S40, 50 atoms: 1 F= -.55343613E+03 E0= -.55343109E+03  d E =-.100851E-01  mag=     3.9797
    E0 / atoms = -553.43109 / 50 = -11.06862 eV
polymorph S78, state S78, 50 atoms: 1 F= -.55336968E+03 E0= -.55336715E+03  d E =-.505293E-02  mag=     3.9889
    E0 / atoms = -553.36715 / 50 = -11.06734 eV

VASP's OSZICAR for state F2-1:
CGA: 189    -0.553899179998E+03   -0.29041E-03   -0.28989E-03  1200   0.338E-03   0.453E-05
CGA: 190    -0.553899443867E+03   -0.26387E-03   -0.26394E-03  1200   0.309E-03   0.166E-05
CGA: 191    -0.553899678252E+03   -0.23439E-03   -0.23408E-03  1200   0.284E-03   0.509E-05
CGA: 192    -0.553899876468E+03   -0.19822E-03   -0.19815E-03  1200   0.236E-03   0.450E-05
CGA: 193    -0.553900048794E+03   -0.17233E-03   -0.17226E-03  1200   0.207E-03   0.221E-05
CGA: 194    -0.553900215721E+03   -0.16693E-03   -0.16708E-03  1200   0.198E-03   0.162E-05
CGA: 195    -0.553900380351E+03   -0.16463E-03   -0.16444E-03  1200   0.210E-03   0.234E-05
CGA: 196    -0.553900544193E+03   -0.16384E-03   -0.16372E-03  1200   0.211E-03   0.203E-05
CGA: 197    -0.553900711491E+03   -0.16730E-03   -0.16760E-03  1200   0.232E-03   0.426E-06
CGA: 198    -0.553900901600E+03   -0.19011E-03   -0.18999E-03  1200   0.241E-03   0.439E-05
CGA: 199    -0.553901111863E+03   -0.21026E-03   -0.20997E-03  1200   0.269E-03   0.265E-05
CGA: 200    -0.553901330025E+03   -0.21816E-03   -0.21906E-03  1200   0.321E-03  -0.226E-05
CGA: 201    -0.553901575548E+03   -0.24552E-03   -0.24559E-03  1200   0.383E-03   0.146E-04
CGA: 202    -0.553901911007E+03   -0.33546E-03   -0.33608E-03  1200   0.499E-03   0.101E-04
CGA: 203    -0.553902253759E+03   -0.34275E-03   -0.33698E-03  1200   0.620E-03   0.787E-05
CGA: 204    -0.553902562702E+03   -0.30894E-03   -0.29646E-03  1200   0.694E-03   0.667E-04
CGA: 205    -0.553902902636E+03   -0.33993E-03   -0.33540E-03  1200   0.784E-03   0.102E-03
CGA: 206    -0.553903281002E+03   -0.37837E-03   -0.37383E-03  1200   0.915E-03   0.139E-03
CGA: 207    -0.553903666584E+03   -0.38558E-03   -0.37708E-03  1200   0.104E-02   0.187E-03
 trl 208    -0.553904041763E+03   -0.37518E-03   -0.39734E-03  1200   0.125E-02   0.259E-03
CGA: 209    -0.553904035716E+03   -0.36913E-03   -0.39734E-03  1200   0.128E-02  -0.283E-04
 trl 210    -0.553904242229E+03   -0.20651E-03   -0.21059E-03  1200   0.124E-02   0.414E-03
CGA: 211    -0.553904246734E+03   -0.21102E-03   -0.21059E-03  1200   0.139E-02   0.270E-03
 trl 212    -0.553904533274E+03   -0.28654E-03   -0.31340E-03  1200   0.169E-02   0.576E-03
SDA: 213    -0.553904532902E+03   -0.28617E-03   -0.31340E-03  1200   0.147E-02   0.209E-03
CGA: 214    -0.553905701889E+03   -0.11690E-02   -0.11913E-02  1200   0.134E-02  -0.720E-04
CGA: 215    -0.553906260204E+03   -0.55832E-03   -0.55889E-03  1200   0.576E-03   0.621E-05
CGA: 216    -0.553906628855E+03   -0.36865E-03   -0.36831E-03  1200   0.744E-03   0.346E-05
CGA: 217    -0.553907189579E+03   -0.56072E-03   -0.56175E-03  1200   0.101E-02  -0.326E-05
CGA: 218    -0.553907906479E+03   -0.71690E-03   -0.71521E-03  1200   0.973E-03   0.103E-04
CGA: 219    -0.553908410256E+03   -0.50378E-03   -0.50458E-03  1200   0.719E-03   0.915E-05
CGA: 220    -0.553908920185E+03   -0.50993E-03   -0.50937E-03  1200   0.787E-03   0.515E-05
CGA: 221    -0.553909442451E+03   -0.52227E-03   -0.52170E-03  1200   0.721E-03   0.769E-05
CGA: 222    -0.553909884353E+03   -0.44190E-03   -0.44188E-03  1200   0.616E-03   0.344E-05
CGA: 223    -0.553910262799E+03   -0.37845E-03   -0.37841E-03  1200   0.624E-03   0.223E-05
CGA: 224    -0.553910743835E+03   -0.48104E-03   -0.48030E-03  1200   0.760E-03   0.398E-05
CGA: 225    -0.553911225275E+03   -0.48144E-03   -0.48166E-03  1200   0.716E-03  -0.492E-05
CGA: 226    -0.553911665433E+03   -0.44016E-03   -0.44016E-03  1200   0.609E-03   0.348E-05
CGA: 227    -0.553912016805E+03   -0.35137E-03   -0.35104E-03  1200   0.600E-03  -0.477E-06
CGA: 228    -0.553912451391E+03   -0.43459E-03   -0.43550E-03  1200   0.737E-03  -0.289E-05
CGA: 229    -0.553912904698E+03   -0.45331E-03   -0.45320E-03  1200   0.710E-03  -0.644E-05
CGA: 230    -0.553913310478E+03   -0.40578E-03   -0.40658E-03  1200   0.635E-03   0.105E-04
CGA: 231    -0.553913727940E+03   -0.41746E-03   -0.41757E-03  1200   0.665E-03   0.140E-05
CGA: 232    -0.553914181412E+03   -0.45347E-03   -0.45363E-03  1200   0.737E-03   0.214E-05
CGA: 233    -0.553914611609E+03   -0.43020E-03   -0.43004E-03  1200   0.588E-03   0.108E-05
CGA: 234    -0.553914934360E+03   -0.32275E-03   -0.32268E-03  1200   0.522E-03  -0.969E-06
CGA: 235    -0.553915256243E+03   -0.32188E-03   -0.32193E-03  1200   0.498E-03  -0.966E-05
CGA: 236    -0.553915547958E+03   -0.29171E-03   -0.29132E-03  1200   0.540E-03  -0.105E-04
CGA: 237    -0.553915857231E+03   -0.30927E-03   -0.30936E-03  1200   0.525E-03   0.407E-06
CGA: 238    -0.553916141034E+03   -0.28380E-03   -0.28410E-03  1200   0.412E-03   0.295E-06
CGA: 239    -0.553916375072E+03   -0.23404E-03   -0.23364E-03  1200   0.372E-03  -0.683E-05
CGA: 240    -0.553916608163E+03   -0.23309E-03   -0.23334E-03  1200   0.398E-03  -0.685E-05
CGA: 241    -0.553916828704E+03   -0.22054E-03   -0.22034E-03  1200   0.321E-03  -0.647E-05
CGA: 242    -0.553917005482E+03   -0.17678E-03   -0.17642E-03  1200   0.258E-03  -0.621E-05
CGA: 243    -0.553917151876E+03   -0.14639E-03   -0.14631E-03  1200   0.237E-03  -0.338E-05
CGA: 244    -0.553917292692E+03   -0.14082E-03   -0.14085E-03  1200   0.225E-03  -0.307E-05
CGA: 245    -0.553917420218E+03   -0.12753E-03   -0.12747E-03  1200   0.199E-03  -0.298E-05
CGA: 246    -0.553917533297E+03   -0.11308E-03   -0.11304E-03  1200   0.165E-03  -0.242E-05
CGA: 247    -0.553917628557E+03   -0.95260E-04   -0.95245E-04  1200   0.148E-03  -0.216E-05
   1 F= -.55391763E+03 E0= -.55391728E+03  d E =-.689687E-03  mag=     3.9990

VASP's OUTCAR for state F2-1, positions and forces, with the atoms in the order F F F F F F F F F F F F F F F F F F F F F F F F F F F F F F F F F F F F F F Ge Ge Ge Ge Ge Ge La La Yb Yb Yb Yb:
 POSITION                                       TOTAL-FORCE (eV/Angst)
 -----------------------------------------------------------------------------------
      6.09354      4.48498      0.57597        -0.010130     -0.017676      0.018063
      3.64373      5.24188      4.50254         0.013914      0.029882     -0.010874
      6.17186      5.77166      2.74440        -0.012518     -0.018834     -0.020622
      8.80629      4.07329      4.82952         0.003359      0.002237     -0.003703
      3.15294      6.79964      2.00805         0.003122     -0.016698     -0.024710
      5.04918      0.08187      7.47416         0.005206     -0.005297      0.001882
      7.72576      3.73255      2.29703        -0.011109      0.002639     -0.013087
      3.52824      4.48888      6.92480        -0.021688     -0.030198     -0.042702
      7.68692      0.12690      7.90884        -0.013990      0.004982     -0.006126
      9.79741      6.35268      6.10533        -0.016653     -0.006080      0.000518
     11.45284      7.52193      8.91490         0.002437     -0.004026     -0.023023
      5.96830      3.62642      4.10494         0.007751      0.023533     -0.017338
      5.83657      5.95948     10.11749        -0.007472      0.018991      0.022972
      8.72808      3.58788      7.59688        -0.002590     -0.005366     -0.010710
      8.47940      6.32845      1.43326         0.001712      0.000820     -0.010947
      7.94153      0.94276      2.68389        -0.007468     -0.004363     -0.001122
      4.03151      4.30799      9.54056        -0.005800      0.000813     -0.000305
      9.67763      5.81447      9.31907         0.000515      0.022840     -0.004863
      6.68886     -0.18835     10.16413        -0.013685     -0.007565      0.011488
      1.67811      1.26248      0.81765         0.000190      0.026791     -0.021357
      8.48361      6.69110      3.94893         0.002416     -0.002580     -0.002270
      2.21248      2.43050      2.99422        -0.000505      0.018227      0.016264
     10.84269      2.06416     10.61682         0.006494     -0.003996      0.005185
      5.74599      2.24604      1.93356         0.010011      0.016067      0.016451
      7.60647      4.13777     10.03420         0.000286      0.013361      0.009643
      3.68414      0.52433      2.22037         0.000407     -0.000841     -0.003154
      7.62821      1.61194      5.70687         0.002337      0.002146     -0.009958
      3.14163      2.20684      8.03759        -0.008931      0.009913     -0.009100
      6.81855      5.73971      5.84280         0.000570     -0.005245      0.003313
      2.07551      4.12485      0.41052        -0.010570     -0.032870      0.026047
      2.01980      0.22058      4.22456        -0.010664     -0.022103      0.021242
      8.48206      1.65301      9.67487        -0.006461     -0.017265     -0.002691
      5.24278      2.59625      6.45387         0.006887      0.012432      0.016556
      5.27909      0.62139      4.41056        -0.009917      0.002672      0.008171
      4.21194      4.18036      2.21764         0.003703     -0.004506      0.003263
      5.47349      0.03660      0.14417         0.008575     -0.000362     -0.001101
      5.79978      2.44616      9.34068         0.006476     -0.017261     -0.024688
      6.14598      4.54540      8.03209         0.001431      0.028859     -0.018041
      5.96866      4.00574      2.32812        -0.000029      0.013602      0.010726
      3.80839      6.30798      5.99787        -0.013292      0.016559      0.047846
      8.35229     -0.15479      9.54892        -0.009439      0.007094     -0.014328
      1.90470      0.73807      2.52542        -0.000437     -0.002331      0.009337
      5.82289      4.19815      9.77024         0.001911      0.001093     -0.011197
      3.37260      2.72347      6.18402         0.036744     -0.042341     -0.005547
      4.39581      0.52634      9.64780        -0.009960     -0.003723     -0.011051
      1.90415      4.87232      2.78150        -0.001197      0.001819      0.014204
      7.95829      7.56479      5.94125         0.012620      0.028005      0.041722
      9.72413      3.55123      9.53718         0.009858     -0.013982     -0.018854
      7.17245      3.66289      6.09908         0.021630      0.002927      0.007450
      5.85352      0.01735      2.40638         0.033941     -0.022795      0.031124
 -----------------------------------------------------------------------------------
    total drift:                               -0.016817     -0.012001     -0.030736
